# Thermal conductivity of the lattice: Rb3Li2Tl2Ag2Sb9O27, polymorph S3

The nominal charges in Rb3Li2Tl2Ag2Sb9O27 are Rb +1, Li +1, Tl +1, Ag +1, Sb +5 and O -2.

Thermal conductivity of the lattice of polymorph S3, from three-phonon and isotope scattering in the learned potential (phono3py, relaxation times, with the terms between branches)
| T (K) | Mean over directions (W/(m K)) | Share from coherence between branches |
| --- | --- | --- |
| 100 | 5.46 | 4% |
| 200 | 3.71 | 15% |
| 300 | 2.93 | 26% |
| 600 | 2.08 | 46% |
| 900 | 1.74 | 57% |

At 300 K, in W/(m K)
| Mean | Error bar | Along a | Along b | Along c | Mean with 30 nm grains |
| --- | --- | --- | --- | --- | --- |
| 2.9 | ±1.4 | 1.61 | 5.37 | 2.34 | 2.22 |

Sources of the error bar of S3, added in quadrature
| Source | Arithmetic | Change (W/(m K)) |
| --- | --- | --- |
| Mesh, carried on to an endless one | (2.934 − 2.354)/(∛(100/36) − 1) | 1.430 |
| Range of the constants | 2.293 − 2.354 | −0.061 |

Diffusivity κ/C and effusivity √(κC) of S3, from the mean conductivity and the harmonic heat capacity
| T (K) | κ (W/(m K)) | C (MJ/(m³ K)) | Diffusivity (mm²/s) | Effusivity (W √s/(m² K)) |
| --- | --- | --- | --- | --- |
| 100 | 5.46 | 0.968 | 5.65 | 2300 |
| 300 | 2.93 | 2.21 | 1.33 | 2550 |
| 600 | 2.08 | 2.70 | 0.774 | 2370 |

The modes of S3 at 300 K, with medians weighted by the heat carried as particles
| Median frequency (THz) | Speed (km/s) | Lifetime (ps) | Mean free path (nm) |
| --- | --- | --- | --- |
| 4.7 | 3.33 | 3.0 | 9.5 |

Anharmonicity of S3
| T (K) | Width ÷ frequency, capped at 100%, mean by heat capacity | Heat capacity in overdamped modes | Anharmonic share of the rms force |
| --- | --- | --- | --- |
| 100 | 0.9% | 0.0% | 18% |
| 300 | 2.1% | 0.0% | 22% |
| 600 | 3.9% | 0.0% | 28% |

Limits and warnings
The bar is the mean's alone, and covers the mesh and the range of the third-order constants, but those constants weren't tested against DFT for S3. It doesn't cover the harmonic supercell's size, four-phonon scattering, the shift of frequencies with temperature or defects, which may matter more. The values along a, b and c understate the anisotropy: on the same mesh the principal values of S3 at 300 K are 0.594, 2.77 and 5.44 W/(m K).
In S3 a coarser mesh changes the value at 300 K by −20%, so it isn't converged to better than that.
In S3 a single mode and its images carry 16% of the particle part, which a finer mesh may change.
With the force constants interpolated between the supercell's own wave vectors, S3 has imaginary modes down to 0.55i THz, which are left out of any sum that meets them. At q = (1/5, 0, 0) in the conventional cell's reciprocal axes, interpolation gives 0.55i THz, and a supercell that holds that wave vector gives 0.54 THz. So that mode is an artefact of the interpolation. False softness tends to overstate the atoms' thermal motion, and makes other values that hang on the lowest modes less sure.
For Ag in S3 45% of the rms force isn't harmonic at 300 K, so that element's motion is rough from there.
No separate long-range electric term is added to the phonons, so the splitting of longitudinal from transverse optical modes is missing at Γ and rough near it.
The values are for a perfect crystal, and assume that the phase survives at each temperature.

Wall time and hardware
The test of anharmonicity, the third-order constants and phono3py's three runs, in the learned potential, for S3 (45 atoms in the cell): 1,253 s on one H100 and 20 CPU cores, both shared with up to five other calculations.


